# Thermal expansion and heat capacity: Ca2GaBr3O10, polymorph S15

The nominal charges in Ca2GaBr3O10 are Ca +2, Ga +1, Br +5 and O -2.

The phonons here are calculated in the learned interatomic potential that was used for the structure search.

## Polymorph S15

The structure (P1, 64 atoms) was taken from DFT and relaxed again in the learned potential, since phonons need a structure at rest in the forces that are used. Its volume went from 20.207 to 21.063 Å³ per atom, a change of 4.2%, and the furthest that an atom moved within the cell was 0.271 Å. The conventional cell is then a = 8.383, b = 11.009 and c = 15.526 Å, with α = 91.1°, β = 94.6° and γ = 109.1°.

The force constants come from moving each of the 64 atoms of the primitive cell by ±0.02 Å along three axes, in a supercell of 2048 atoms whose shortest repeat is 36.6 Å. On a mesh of 8×6×4 wave vectors, which avoids Γ, the frequencies reach 48.05 THz and average 8.15 THz. The lowest is 0.12 THz, so none is imaginary.

The harmonic modes give the following.

| T (K) | Heat capacity at a fixed cell (J/(K mol of atoms)) | Vibrational entropy (J/(K mol of atoms)) |
| --- | --- | --- |
| 50 | 11.89 | 10.09 |
| 100 | 16.59 | 20.04 |
| 150 | 18.72 | 27.21 |
| 200 | 19.94 | 32.78 |
| 250 | 20.73 | 37.32 |
| 300 | 21.28 | 41.15 |
| 350 | 21.71 | 44.46 |
| 400 | 22.06 | 47.39 |
| 450 | 22.36 | 50.00 |
| 500 | 22.62 | 52.37 |
| 600 | 23.06 | 56.54 |
| 700 | 23.40 | 60.12 |
| 800 | 23.67 | 63.26 |
| 900 | 23.88 | 66.06 |
| 1000 | 24.04 | 68.59 |

As a test, six supercells were drawn from the harmonic phonons' own distribution of displacements, with zero-point motion. This is the rms force that the harmonic constants miss in them, as a share of the whole, at the first of 100, 300 and 600 K where it passes 40%. The test's supercell is smaller than the phonons', and has harmonic constants of its own. A large share need not shift an element's mean frequency much.

| T (K) | All atoms of S15 | O | Ca | Ga | Br |
| --- | --- | --- | --- | --- | --- |
| 100 | 101% | 102% | 20% | 20% | 24% |

Polymorph S15's thermal expansion couldn't be calculated. To first order, warming to 300 K would strain it by 7.1% in the mean and 21.1% along one direction, and that theory is used only up to 1.7% and 3%. The potential has no spins, so magnetic order, its heat capacity and its coupling to the lattice are left out. In S15 101% of the rms force at 100 K isn't harmonic, so its values at that temperature and above are rough. No separate long-range electric term is added to the phonons, so the splitting of longitudinal from transverse optical modes is missing at Γ and rough near it. Values above room temperature assume that the phase survives.
